# A search under pressure: MnV3Pd2F21

DFT here is VASP in r²SCAN+rVV10.

S1876 at 15 GPa, as DFT relaxed it:
P1; a 6.549, b 6.758, c 7.730, α 64.6, β 69.3, γ 61.4
Mn 0.097 0.940 0.711
V 0.603 0.457 0.752
V 0.327 0.005 0.032
V 0.472 0.253 0.383
Pd 0.948 0.567 0.053
Pd 0.959 0.742 0.399
F 0.859 0.564 0.322
F 0.879 0.914 0.942
F 0.328 0.677 0.857
F 0.714 0.694 0.637
F 0.048 0.216 0.142
F 0.173 0.118 0.836
F 0.574 0.811 0.921
F 0.045 0.928 0.478
F 0.194 0.784 0.150
F 0.459 0.902 0.226
F 0.452 0.239 0.890
F 0.210 0.419 0.520
F 0.579 0.472 0.261
F 0.711 0.052 0.259
F 0.043 0.594 0.785
F 0.875 0.257 0.630
F 0.342 0.011 0.518
F 0.613 0.119 0.579
F 0.727 0.361 0.950
F 0.312 0.339 0.206
F 0.458 0.567 0.562
Mn has 6 F at 1.85–2.13 Å; V has 6 F at 1.70–1.93 Å; Pd has 4 or 6 F at 1.89–2.06 Å.

VASP's OSZICAR for S1876 at 15 GPa, and the stress from its OUTCAR, to which the script adds a correction for the finite basis (the Pulay stress):
       N       E                     dE             d eps       ncg     rms          rms(c)
DAV:   1     0.741706633879E+04    0.74171E+04   -0.11886E+05 24624   0.241E+03
DAV:   2     0.123011812531E+04   -0.61869E+04   -0.58829E+04 26312   0.128E+03
DAV:   3    -0.154734483018E+03   -0.13849E+04   -0.12783E+04 40816   0.663E+02
DAV:   4    -0.360831918227E+03   -0.20610E+03   -0.19055E+03 43696   0.322E+02
DAV:   5    -0.383322365567E+03   -0.22490E+02   -0.21388E+02 43720   0.102E+02
DAV:   6    -0.386760540857E+03   -0.34382E+01   -0.33338E+01 43424   0.396E+01    0.631E+01
DAV:   7    -0.244241398193E+03    0.14252E+03   -0.74759E+01 39384   0.940E+01    0.438E+01
DAV:   8    -0.239717297370E+03    0.45241E+01   -0.10571E+02 42288   0.479E+01    0.385E+01
DAV:   9    -0.233921167821E+03    0.57961E+01   -0.34348E+01 42120   0.606E+01    0.316E+01
DAV:  10    -0.233077200394E+03    0.84397E+00   -0.84067E+00 41800   0.271E+01    0.324E+01
DAV:  11    -0.232550746175E+03    0.52645E+00   -0.71569E-01 43488   0.715E+00    0.297E+01
DAV:  12    -0.231700614492E+03    0.85013E+00   -0.10358E+01 38664   0.299E+01    0.166E+01
DAV:  13    -0.232012684650E+03   -0.31207E+00   -0.25157E+00 43048   0.175E+01    0.726E+00
DAV:  14    -0.232050207791E+03   -0.37523E-01   -0.85992E-01 43240   0.114E+01    0.561E+00
DAV:  15    -0.231953419757E+03    0.96788E-01   -0.67599E-01 42120   0.818E+00    0.354E+00
DAV:  16    -0.231950351486E+03    0.30683E-02   -0.36355E-01 43320   0.552E+00    0.308E+00
DAV:  17    -0.231957332894E+03   -0.69814E-02   -0.53151E-02 43456   0.270E+00    0.192E+00
DAV:  18    -0.231975423936E+03   -0.18091E-01   -0.73360E-02 42744   0.273E+00    0.146E+00
DAV:  19    -0.231973864577E+03    0.15594E-02   -0.49109E-02 43456   0.260E+00    0.709E-01
DAV:  20    -0.231976334130E+03   -0.24696E-02   -0.10360E-02 42592   0.120E+00    0.505E-01
DAV:  21    -0.231977126619E+03   -0.79249E-03   -0.54370E-03 42920   0.108E+00    0.357E-01
DAV:  22    -0.231977358829E+03   -0.23221E-03   -0.91997E-03 43216   0.768E-01    0.314E-01
DAV:  23    -0.231977190636E+03    0.16819E-03   -0.18696E-03 42248   0.431E-01    0.909E-02
DAV:  24    -0.231977253960E+03   -0.63325E-04   -0.22113E-04 42088   0.132E-01    0.599E-02
DAV:  25    -0.231977255541E+03   -0.15807E-05   -0.69638E-05 20448   0.107E-01
   1 F= -.23197726E+03 E0= -.23197725E+03  d E =-.618914E-05  mag=     6.9990
  in kB     139.31180   139.48351   139.17472     0.18025     0.02713     0.08986
  external pressure =      139.32 kB  Pullay stress =        0.00 kB

S220 at 15 GPa, as DFT relaxed it:
P1; a 4.523, b 4.830, c 12.861, α 81.7, β 83.6, γ 89.1
Mn 0.217 0.409 0.530
V 0.757 0.930 0.492
V 0.426 0.597 0.759
V 0.539 0.569 0.221
Pd 0.593 0.063 0.000
Pd 0.082 0.557 0.006
F 0.974 0.924 0.940
F 0.212 0.188 0.065
F 0.846 0.782 0.163
F 0.204 0.400 0.228
F 0.548 0.832 0.832
F 0.279 0.336 0.855
F 0.121 0.519 0.405
F 0.914 0.999 0.367
F 0.299 0.331 0.666
F 0.529 0.837 0.637
F 0.750 0.406 0.739
F 0.373 0.875 0.255
F 0.394 0.086 0.466
F 0.035 0.745 0.569
F 0.087 0.768 0.756
F 0.709 0.303 0.154
F 0.673 0.435 0.333
F 0.591 0.596 0.488
F 0.849 0.209 0.566
F 0.750 0.429 0.939
F 0.425 0.697 0.068
Mn has 6 F at 1.72–1.98 Å; V has 6 F at 1.66–2.09 Å; Pd has 4 F at 1.94–1.99 Å.

VASP's OSZICAR for S220 at 15 GPa, and the stress from its OUTCAR, to which the script adds a correction for the finite basis (the Pulay stress):
       N       E                     dE             d eps       ncg     rms          rms(c)
DAV:   1    -0.231904224415E+03   -0.23190E+03   -0.14140E-04 17808   0.108E-01    0.228E-02
DAV:   2    -0.231904220615E+03    0.38004E-05   -0.12636E-05 13240   0.552E-02    0.128E-02
DAV:   3    -0.231904219124E+03    0.14902E-05   -0.91618E-06 10480   0.366E-02    0.586E-03
DAV:   4    -0.231904219322E+03   -0.19774E-06   -0.44895E-06 10416   0.346E-02    0.509E-03
DAV:   5    -0.231904219163E+03    0.15928E-06   -0.34142E-06 10400   0.252E-02
   1 F= -.23190422E+03 E0= -.23190422E+03  d E =-.171488E-25  mag=     3.0000
  in kB     139.45038   139.47599   139.33777     0.09972    -0.42160    -0.14516
  external pressure =      139.42 kB  Pullay stress =        0.00 kB

S401 at 15 GPa, as DFT relaxed it:
P1; a 4.598, b 4.633, c 13.067, α 96.6, β 97.5, γ 92.7
Mn 0.171 0.018 0.998
V 0.655 0.655 0.502
V 0.864 0.840 0.244
V 0.156 0.227 0.750
Pd 0.161 0.167 0.479
Pd 0.675 0.513 0.993
F 0.043 0.370 0.049
F 0.298 0.662 0.955
F 0.339 0.129 0.875
F 0.882 0.374 0.820
F 0.555 0.654 0.169
F 0.037 0.912 0.133
F 0.014 0.326 0.626
F 0.541 0.553 0.611
F 0.193 0.026 0.322
F 0.729 0.801 0.367
F 0.049 0.523 0.244
F 0.570 0.026 0.531
F 0.772 0.341 0.426
F 0.676 0.153 0.242
F 0.439 0.056 0.699
F 0.035 0.784 0.545
F 0.366 0.555 0.778
F 0.305 0.550 0.420
F 0.948 0.896 0.734
F 0.533 0.168 0.060
F 0.815 0.865 0.932
Mn has 6 F at 1.82–2.04 Å; V has 6 F at 1.69–2.03 Å; Pd has 4 or 6 F at 1.92–2.18 Å.

VASP's OSZICAR for S401 at 15 GPa, and the stress from its OUTCAR, to which the script adds a correction for the finite basis (the Pulay stress):
       N       E                     dE             d eps       ncg     rms          rms(c)
DAV:   1     0.735343300369E+04    0.73534E+04   -0.11864E+05 17784   0.241E+03
DAV:   2     0.123504115716E+04   -0.61184E+04   -0.58199E+04 19088   0.127E+03
DAV:   3    -0.151497961685E+03   -0.13865E+04   -0.12786E+04 29744   0.661E+02
DAV:   4    -0.361549331238E+03   -0.21005E+03   -0.19455E+03 31600   0.321E+02
DAV:   5    -0.384725544814E+03   -0.23176E+02   -0.22083E+02 31592   0.101E+02
DAV:   6    -0.388218219930E+03   -0.34927E+01   -0.33862E+01 31424   0.397E+01    0.613E+01
DAV:   7    -0.243397447436E+03    0.14482E+03   -0.73096E+01 28304   0.996E+01    0.376E+01
DAV:   8    -0.232936973605E+03    0.10460E+02   -0.54225E+01 30592   0.573E+01    0.319E+01
DAV:   9    -0.231713120002E+03    0.12239E+01   -0.29829E+01 30888   0.437E+01    0.279E+01
DAV:  10    -0.231976638553E+03   -0.26352E+00   -0.17893E+00 30264   0.140E+01    0.266E+01
DAV:  11    -0.232005914519E+03   -0.29276E-01   -0.47258E-01 30376   0.900E+00    0.218E+01
DAV:  12    -0.231861335834E+03    0.14458E+00   -0.36498E+00 28912   0.250E+01    0.634E+00
DAV:  13    -0.231969268614E+03   -0.10793E+00   -0.15452E+00 30912   0.122E+01    0.388E+00
DAV:  14    -0.231983925810E+03   -0.14657E-01   -0.16489E-01 30248   0.643E+00    0.201E+00
DAV:  15    -0.231983419225E+03    0.50659E-03   -0.53016E-02 31504   0.346E+00    0.102E+00
DAV:  16    -0.231983129108E+03    0.29012E-03   -0.18219E-02 31128   0.218E+00    0.904E-01
DAV:  17    -0.231982772065E+03    0.35704E-03   -0.88753E-03 31088   0.130E+00    0.518E-01
DAV:  18    -0.231981866293E+03    0.90577E-03   -0.38354E-03 30632   0.112E+00    0.375E-01
DAV:  19    -0.231981710789E+03    0.15550E-03   -0.20886E-03 30936   0.536E-01    0.123E-01
DAV:  20    -0.231981755378E+03   -0.44589E-04   -0.88919E-04 31312   0.284E-01    0.782E-02
DAV:  21    -0.231981783258E+03   -0.27880E-04   -0.19511E-04 26248   0.142E-01    0.537E-02
DAV:  22    -0.231981852290E+03   -0.69031E-04   -0.42238E-04 19920   0.958E-02    0.410E-02
DAV:  23    -0.231981899631E+03   -0.47341E-04   -0.26335E-04 21384   0.764E-02    0.380E-02
DAV:  24    -0.231981920425E+03   -0.20794E-04   -0.51454E-05 12984   0.433E-02    0.366E-02
DAV:  25    -0.231982005275E+03   -0.84850E-04   -0.69645E-04 17944   0.849E-02    0.357E-02
DAV:  26    -0.231982089533E+03   -0.84258E-04   -0.59487E-04 26280   0.659E-02    0.386E-02
DAV:  27    -0.231982032361E+03    0.57171E-04   -0.24310E-04 14736   0.556E-02    0.376E-02
DAV:  28    -0.231981770696E+03    0.26167E-03   -0.38864E-03 25280   0.125E-01    0.395E-02
DAV:  29    -0.231981757442E+03    0.13254E-04   -0.42606E-04 23360   0.599E-02    0.380E-02
DAV:  30    -0.231981723240E+03    0.34202E-04   -0.15579E-04 13288   0.391E-02    0.394E-02
DAV:  31    -0.231981943820E+03   -0.22058E-03   -0.52044E-03 21104   0.156E-01    0.430E-02
DAV:  32    -0.231981853193E+03    0.90627E-04   -0.98921E-04 18224   0.809E-02    0.387E-02
DAV:  33    -0.231981593177E+03    0.26002E-03   -0.40025E-03 21448   0.123E-01    0.346E-02
DAV:  34    -0.231981069900E+03    0.52328E-03   -0.16723E-02 28728   0.245E-01    0.401E-02
DAV:  35    -0.231981374940E+03   -0.30504E-03   -0.16250E-03 26392   0.122E-01    0.455E-02
DAV:  36    -0.231981327879E+03    0.47061E-04   -0.25943E-04 14664   0.514E-02    0.436E-02
DAV:  37    -0.231981328818E+03   -0.93915E-06   -0.25321E-05 13064   0.262E-02
   1 F= -.23198133E+03 E0= -.23198133E+03  d E =-.211368E-16  mag=     4.9999
  in kB     139.12861   139.32100   139.96406    -0.08162     0.43844     0.00759
  external pressure =      139.47 kB  Pullay stress =        0.00 kB

MnPdF6 at 15 GPa, as DFT relaxed it:
R-3; a 4.643, b 4.643, c 13.056, α 90.0, β 90.0, γ 120.0
Mn 3a 0.000 0.000 0.000
Pd 3b 0.333 0.667 0.167
F 18f 0.955 0.664 0.078
Mn has 6 F at 1.79 Å; Pd has 6 F at 2.10 Å.

VASP's OSZICAR for MnPdF6 at 15 GPa, and the stress from its OUTCAR, to which the script adds a correction for the finite basis (the Pulay stress):
       N       E                     dE             d eps       ncg     rms          rms(c)
DAV:   1     0.143673113217E+04    0.14367E+04   -0.47377E+04 37781   0.250E+03
DAV:   2     0.500492490871E+02   -0.13867E+04   -0.12922E+04 32426   0.122E+03
DAV:   3    -0.108882716774E+03   -0.15893E+03   -0.15185E+03 42138   0.391E+02
DAV:   4    -0.114905296858E+03   -0.60226E+01   -0.59296E+01 39736   0.906E+01
DAV:   5    -0.115228875615E+03   -0.32358E+00   -0.32221E+00 38728   0.172E+01
DAV:   6    -0.115247608249E+03   -0.18733E-01   -0.18693E-01 37684   0.426E+00    0.352E+01
DAV:   7    -0.739988894817E+02    0.41249E+02   -0.21500E+01 35952   0.110E+02    0.187E+01
DAV:   8    -0.715846356702E+02    0.24143E+01   -0.13384E+01 41080   0.895E+01    0.148E+01
DAV:   9    -0.714131239841E+02    0.17151E+00   -0.12795E+00 39256   0.409E+01    0.136E+01
DAV:  10    -0.714385931590E+02   -0.25469E-01   -0.20338E-01 43184   0.132E+01    0.107E+01
DAV:  11    -0.713501514388E+02    0.88442E-01   -0.66321E-01 33824   0.236E+01    0.135E+00
DAV:  12    -0.713601121377E+02   -0.99607E-02   -0.35284E-02 42592   0.326E+00    0.632E-01
DAV:  13    -0.713600445758E+02    0.67562E-04   -0.10490E-02 39768   0.281E+00    0.380E-01
DAV:  14    -0.713603853000E+02   -0.34072E-03   -0.14636E-03 42248   0.672E-01    0.146E-01
DAV:  15    -0.713604469613E+02   -0.61661E-04   -0.44169E-04 34858   0.778E-01    0.472E-02
DAV:  16    -0.713604789245E+02   -0.31963E-04   -0.12134E-04 42576   0.138E-01    0.276E-02
DAV:  17    -0.713604844144E+02   -0.54899E-05   -0.38682E-06 19840   0.683E-02    0.131E-02
DAV:  18    -0.713604847329E+02   -0.31848E-06   -0.33340E-06 17594   0.393E-02
   1 F= -.71360485E+02 E0= -.71360485E+02  d E =-.159873E-17  mag=     5.0001
  in kB     137.70723   137.70723   137.79175     0.00210    -0.00000    -0.00000
  external pressure =      137.74 kB  Pullay stress =        0.00 kB

MnF3 at 15 GPa, as DFT relaxed it:
C2/c; a 8.016, b 4.476, c 5.277, α 90.0, β 123.2, γ 90.0
Mn 4c 0.750 0.750 0.000
F 4e 0.500 0.066 0.250
F 8f 0.163 0.074 0.256
Mn has 6 F at 1.80–1.99 Å.

VASP's OSZICAR for MnF3 at 15 GPa, and the stress from its OUTCAR, to which the script adds a correction for the finite basis (the Pulay stress):
       N       E                     dE             d eps       ncg     rms          rms(c)
DAV:   1     0.138186787528E+04    0.13819E+04   -0.45672E+04 29604   0.277E+03
DAV:   2     0.716359941725E+02   -0.13102E+04   -0.12245E+04 28321   0.126E+03
DAV:   3    -0.101520574075E+03   -0.17316E+03   -0.16185E+03 35506   0.463E+02
DAV:   4    -0.109952108866E+03   -0.84315E+01   -0.81987E+01 35753   0.116E+02
DAV:   5    -0.110229599111E+03   -0.27749E+00   -0.27325E+00 33136   0.169E+01
DAV:   6    -0.110248694770E+03   -0.19096E-01   -0.18992E-01 35072   0.490E+00    0.262E+01
DAV:   7    -0.747532796521E+02    0.35495E+02   -0.20251E+01 30856   0.109E+02    0.124E+01
DAV:   8    -0.713068778600E+02    0.34464E+01   -0.14778E+01 34584   0.927E+01    0.620E+00
DAV:   9    -0.714023927390E+02   -0.95515E-01   -0.78829E-01 33240   0.245E+01    0.412E+00
DAV:  10    -0.713027724999E+02    0.99620E-01   -0.80998E-01 30640   0.133E+01    0.150E+00
DAV:  11    -0.713247268742E+02   -0.21954E-01   -0.58984E-02 34360   0.615E+00    0.738E-01
DAV:  12    -0.713307832915E+02   -0.60564E-02   -0.20419E-02 34832   0.392E+00    0.261E-01
DAV:  13    -0.713318889714E+02   -0.11057E-02   -0.31659E-03 33640   0.230E+00    0.199E-01
DAV:  14    -0.713323921893E+02   -0.50322E-03   -0.11954E-03 33264   0.128E+00    0.633E-02
DAV:  15    -0.713324392866E+02   -0.47097E-04   -0.17971E-04 34584   0.330E-01    0.429E-02
DAV:  16    -0.713324477625E+02   -0.84759E-05   -0.65701E-05 33960   0.181E-01    0.126E-02
DAV:  17    -0.713324601965E+02   -0.12434E-04   -0.16834E-06 13656   0.376E-02    0.706E-03
DAV:  18    -0.713324655320E+02   -0.53355E-05   -0.12705E-06 13760   0.348E-02    0.351E-03
DAV:  19    -0.713324634487E+02    0.20833E-05   -0.97980E-07 13528   0.304E-02
   1 F= -.71332463E+02 E0= -.71332463E+02  d E =-.576065E-16  mag=     8.0000
  in kB     135.98404   137.07372   136.62484     0.00000    -0.00000     0.43591
  external pressure =      136.56 kB  Pullay stress =        0.00 kB

VPdF6 at 15 GPa, as DFT relaxed it:
P21/c; a 7.272, b 4.481, c 5.155, α 90.0, β 108.8, γ 90.0
V 2a 0.000 0.000 0.000
Pd 2d 0.500 0.000 0.500
F 4e 0.771 0.842 0.932
F 4e 0.392 0.854 0.780
F 4e 0.918 0.156 0.639
V has 6 F at 1.74–1.89 Å; Pd has 4 F at 1.96 Å.

VASP's OSZICAR for VPdF6 at 15 GPa, and the stress from its OUTCAR, to which the script adds a correction for the finite basis (the Pulay stress):
       N       E                     dE             d eps       ncg     rms          rms(c)
DAV:   1     0.428205124746E+04    0.42821E+04   -0.76711E+04 37472   0.230E+03
DAV:   2     0.573952670530E+03   -0.37081E+04   -0.35424E+04 39768   0.127E+03
DAV:   3    -0.151410724898E+03   -0.72536E+03   -0.67984E+03 63826   0.596E+02
DAV:   4    -0.230919291385E+03   -0.79509E+02   -0.74987E+02 67624   0.245E+02
DAV:   5    -0.235692667721E+03   -0.47734E+01   -0.45623E+01 66672   0.548E+01
DAV:   6    -0.236172161254E+03   -0.47949E+00   -0.46600E+00 67208   0.158E+01    0.530E+01
DAV:   7    -0.157238327425E+03    0.78934E+02   -0.76273E+01 59552   0.796E+01    0.548E+01
DAV:   8    -0.152768390052E+03    0.44699E+01   -0.98788E+01 66720   0.496E+01    0.392E+01
DAV:   9    -0.145230928890E+03    0.75375E+01   -0.35669E+01 62088   0.670E+01    0.257E+01
DAV:  10    -0.144946214118E+03    0.28471E+00   -0.25633E+00 63744   0.245E+01    0.262E+01
DAV:  11    -0.144815796387E+03    0.13042E+00   -0.48564E-01 62896   0.564E+00    0.289E+01
DAV:  12    -0.145541207569E+03   -0.72541E+00   -0.91767E+00 64040   0.227E+01    0.332E+01
DAV:  13    -0.144868796999E+03    0.67241E+00   -0.44026E+01 65040   0.328E+01    0.292E+01
DAV:  14    -0.416802772324E+02    0.10319E+03   -0.22870E+02 55768   0.863E+01    0.485E+01
DAV:  15    -0.455946874262E+02   -0.39144E+01   -0.11401E+01 62036   0.278E+01    0.453E+01
DAV:  16    -0.743001914903E+02   -0.28706E+02   -0.38305E+00 58552   0.178E+01    0.385E+01
DAV:  17    -0.142078676542E+03   -0.67778E+02   -0.11916E+02 56008   0.102E+02    0.879E+00
DAV:  18    -0.145304995595E+03   -0.32263E+01   -0.23911E+01 64474   0.295E+01    0.602E+00
DAV:  19    -0.145455856126E+03   -0.15086E+00   -0.16089E+00 67416   0.865E+00    0.517E+00
DAV:  20    -0.145679510898E+03   -0.22365E+00   -0.50568E-01 65008   0.689E+00    0.368E+00
DAV:  21    -0.145535413887E+03    0.14410E+00   -0.13536E-01 67632   0.369E+00    0.440E+00
DAV:  22    -0.144319945423E+03    0.12155E+01   -0.82934E-01 63360   0.124E+01    0.997E+00
DAV:  23    -0.144738241902E+03   -0.41830E+00   -0.10649E-01 64952   0.397E+00    0.833E+00
DAV:  24    -0.145709915506E+03   -0.97167E+00   -0.37655E-01 62608   0.892E+00    0.266E+00
DAV:  25    -0.145814905775E+03   -0.10499E+00   -0.13208E-01 65624   0.332E+00    0.161E+00
DAV:  26    -0.145794386288E+03    0.20519E-01   -0.23435E-02 66120   0.186E+00    0.188E+00
DAV:  27    -0.145801923083E+03   -0.75368E-02   -0.67080E-03 64964   0.650E-01    0.163E+00
DAV:  28    -0.145808315082E+03   -0.63920E-02   -0.82463E-02 62992   0.190E+00    0.109E+00
DAV:  29    -0.145815330116E+03   -0.70150E-02   -0.86406E-03 65680   0.122E+00    0.728E-01
DAV:  30    -0.145817955427E+03   -0.26253E-02   -0.68976E-03 64320   0.790E-01    0.596E-01
DAV:  31    -0.145815474177E+03    0.24813E-02   -0.16888E-03 66984   0.437E-01    0.622E-01
DAV:  32    -0.145817216734E+03   -0.17426E-02   -0.96377E-04 64368   0.222E-01    0.508E-01
DAV:  33    -0.145817983481E+03   -0.76675E-03   -0.56282E-04 52160   0.170E-01    0.448E-01
DAV:  34    -0.145817382536E+03    0.60095E-03   -0.49790E-04 63584   0.286E-01    0.446E-01
DAV:  35    -0.145818866602E+03   -0.14841E-02   -0.39857E-04 62656   0.219E-01    0.311E-01
DAV:  36    -0.145819791201E+03   -0.92460E-03   -0.40588E-04 57608   0.194E-01    0.195E-01
DAV:  37    -0.145820090882E+03   -0.29968E-03   -0.20478E-04 55376   0.142E-01    0.140E-01
DAV:  38    -0.145820134931E+03   -0.44049E-04   -0.41102E-05 40768   0.650E-02    0.120E-01
DAV:  39    -0.145820118526E+03    0.16406E-04   -0.62911E-05 42992   0.930E-02    0.112E-01
DAV:  40    -0.145820165583E+03   -0.47057E-04   -0.39467E-05 30864   0.698E-02    0.889E-02
DAV:  41    -0.145820161503E+03    0.40792E-05   -0.21677E-05 31288   0.688E-02
   1 F= -.14582016E+03 E0= -.14581942E+03  d E =-.148502E-02  mag=     2.0077
  in kB     140.71660   139.19615   138.60516     0.00000     0.00000     0.78021
  external pressure =      139.51 kB  Pullay stress =        0.00 kB

VF5 at 15 GPa, as DFT relaxed it:
P21/c; a 4.758, b 4.403, c 10.906, α 90.0, β 98.4, γ 90.0
V 4e 0.325 0.769 0.134
F 4e 0.354 0.408 0.396
F 4e 0.066 0.596 0.203
F 4e 0.554 0.432 0.202
F 4e 0.248 0.913 0.498
F 4e 0.145 0.095 0.098
V has 6 F at 1.68–1.93 Å.

VASP's OSZICAR for VF5 at 15 GPa, and the stress from its OUTCAR, to which the script adds a correction for the finite basis (the Pulay stress):
       N       E                     dE             d eps       ncg     rms          rms(c)
DAV:   1    -0.188392737589E+03   -0.18839E+03   -0.37839E+00  7984   0.234E+01    0.295E+00
DAV:   2    -0.188382432540E+03    0.10305E-01   -0.67072E-01  8808   0.201E+01    0.321E+00
DAV:   3    -0.188258404399E+03    0.12403E+00   -0.12233E-01  8768   0.994E+00    0.766E-01
DAV:   4    -0.188256342865E+03    0.20615E-02   -0.24789E-02  8968   0.153E+00    0.376E-01
DAV:   5    -0.188256510678E+03   -0.16781E-03   -0.24733E-03  8424   0.590E-01    0.162E-01
DAV:   6    -0.188256533189E+03   -0.22512E-04   -0.58718E-04  8560   0.237E-01    0.338E-02
DAV:   7    -0.188256532350E+03    0.83956E-06   -0.78880E-05  6952   0.887E-02    0.142E-02
DAV:   8    -0.188256535027E+03   -0.26770E-05   -0.17270E-05  3392   0.621E-02
   1 F= -.18825654E+03 E0= -.18825654E+03  d E =-.672838E-37
  in kB     138.64666   138.99459   138.89146     0.00000     0.00000     0.03296
  external pressure =      138.84 kB  Pullay stress =        0.00 kB
